# The study of a defect in HSE06 for F1-1: SrLi2ThO4

Its self-consistent runs, the preliminary ones and those for corrections included. Energies and band edges depend on the cutoff and k-points, and different programs and functionals share no zero. A gap that is reported also takes in k-points off these meshes
| Program | Functional | Cutoff (eV) | Cell | Å³/atom | k-points | Energy (eV) | Band edges on its mesh (eV) | Pressure (GPa) | Largest force (eV/Å) |
| --- | --- | --- | --- | --- | --- | --- | --- | --- | --- |
| Our DFT code | r2scan+rvv10 | 500 | Li4Sr2Th2O8 | 12.860 | 26 | −38983.81686 | 8.1706 12.7224 | −0.299 | 0.0231 |
| Our DFT code | r2scan+rvv10 | 500 | Li4Sr2Th2O8 | 12.834 | 26 | −38983.81767 | 8.1947 12.7550 | 0.002 | 0.0059 |
| Our DFT code | r2scan+rvv10 | 500 | Li4Sr2Th2O8 | 12.834 | 101 | −38983.81769 | 8.1948 12.7550 | 0.002 | 0.0059 |
| Our DFT code | r2scan (the frozen core as stored) | 500 | Li4Sr2Th2O8 | 12.834 | 26 | −38996.17974 | 8.2161 12.8372 | 1.145 | 0.0129 |
| Our DFT code | r2scan (the frozen core as stored) | 500 | Li4Sr2Th2O8 | 12.834 | 101 | −38996.17975 | 8.2161 12.8372 | 1.145 | 0.0129 |
| Our DFT code | r2scan (the frozen core as stored) | 500 | Li4Sr2Th2O8 | 12.834 | 101 | −38996.17975 | 8.2161 12.8372 |  |  |
| Our DFT code | hse06 (the frozen core as stored) | 500 | Li4Sr2Th2O8 | 12.834 | 19 | −38947.82337 | 7.4790 13.0755 |  |  |
| Our DFT code | r2scan (the frozen core as stored) | 500 | Li4Sr2Th2O8 | 12.834 | 46 | −38996.17974 | 8.2161 12.8372 | 1.145 | 0.0129 |
| VASP | r2scan | 420 | Li4Sr2Th2O8 | 12.834 | 46 | −283.19900 |  | −0.513 | 0.0325 |
| VASP | r2scan+rvv10 | 420 | Li4Sr2Th2O8 | 12.834 | 46 | −280.81793 |  | −1.492 | 0.0249 |
| Our DFT code | r2scan | 500 | Li4Sr2Th2O8 | 12.834 | 26 | −38996.18116 | 8.2158 12.8355 | 1.139 | 0.0135 |
| Our DFT code | r2scan | 500 | Li4Sr2Th2O8 | 12.834 | 101 | −38996.18118 | 8.2158 12.8355 | 1.139 | 0.0135 |
| Our DFT code | r2scan | 500 | Li4Sr2Th2O8 | 12.834 | 26 | −38996.18116 | 8.2158 12.8355 |  |  |

Its other runs
| Program | Run | Functional | Cutoff or basis | Atoms | k-mesh | Charge | Energy (eV) | Levels round the gap (eV) |
| --- | --- | --- | --- | --- | --- | --- | --- | --- |
| VASP | supercell | pbesol | 300 eV | 96 | one point |  | −690.63238 | 2.951 3.042 7.362 7.382 |
| VASP | supercell | pbesol | 300 eV | 96 | one point | -1 | −683.43303 | 2.858 2.992 7.241 7.270 |
| VASP | supercell | pbesol | 300 eV | 96 | one point | +1 | −689.25896 | 2.719 2.775 2.858 7.259 |
| VASP | supercell | pbesol | 300 eV | 96 | one point | +1 | −689.25910 | 2.716 2.774 2.857 7.260 |
| VASP | supercell | pbesol | 300 eV | 96 | one point | +1 | −687.87895 | 2.866 2.950 5.451 6.910 |
| VASP | supercell | pbesol | 300 eV | 96 | one point | -1 | −683.43258 | 2.855 2.986 7.239 7.270 |
| VASP | supercell | pbesol | 300 eV | 96 | one point |  | −686.40231 | 2.787 2.866 7.251 7.276; 2.801 2.849 2.960 7.255 |
| VASP | supercell | pbesol | 300 eV | 96 | one point |  | −686.39941 | 2.786 2.864 7.249 7.279; 2.797 2.846 2.957 7.253 |
| VASP | supercell | pbesol | 300 eV | 96 | one point |  | −686.40432 | 2.785 2.862 7.249 7.277; 2.797 2.845 2.957 7.253 |
| VASP | supercell | r2scan+rvv10 | 420 eV | 96 | one point |  | −1684.94092 | 2.540 2.635 7.515 7.533 |
| VASP | supercell | r2scan+rvv10 | 420 eV | 96 | one point | -1 | −1625.97607 | 2.446 2.582 7.399 7.414 |
| VASP | supercell | r2scan+rvv10 | 420 eV | 96 | one point | +1 | −1629.68706 | 2.454 2.543 5.508 6.997 |
| VASP | supercell | r2scan+rvv10 | 420 eV | 96 | one point |  | −1628.56187 | 2.356 2.446 7.403 7.418; 2.407 2.450 2.596 7.408 |
| VASP | supercell distorted for a carrier | pbesol | 300 eV | 96 | one point | -1 | −682.69248 | 3.431 3.825 7.177 7.204 |
| VASP | supercell distorted for a carrier | pbesol | 300 eV | 96 | one point | -1 | −682.68868 | 3.218 3.998 7.176 7.207 |
| VASP | supercell distorted for a carrier | pbesol | 300 eV | 96 | one point | -1 | −682.63287 | 3.244 4.008 7.176 7.186 |
| VASP | supercell distorted for a carrier | pbesol | 300 eV | 96 | one point | -1 | −682.64640 | 3.231 3.994 7.176 7.187 |
| VASP | supercell distorted for a carrier | r2scan+rvv10 | 420 eV | 96 | one point | -1 | −1625.16152 | 2.889 3.723 7.320 7.339 |
| VASP | supercell distorted for a carrier | r2scan+rvv10 | 420 eV | 96 | one point | -1 | −1625.19263 | 3.118 3.522 7.314 7.338 |
| VASP | supercell | pbesol | 300 eV | 96 | one point | -1 | −683.43108 | 2.860 2.990 7.240 7.273 |
| VASP | supercell | pbesol | 300 eV | 96 | one point | -1 | −683.43340 | 2.859 2.987 7.245 7.274 |
| VASP | supercell | hse06 | 420 eV | 96 | one point | -1 | −782.44427 | 1.714 1.858 7.796 7.818 |
| VASP | supercell | hse06 | 420 eV | 96 | one point |  | −789.91570 | 1.812 1.915 7.919 7.942 |
| VASP | supercell | hse06 | 420 eV | 96 | one point |  | −784.74563 | 1.679 1.784 7.795 7.834; 1.699 1.782 3.230 7.808 |
